# Thermal expansion and heat capacity: Fr3Pd5, polymorph S3

Fr3Pd5 is treated as an alloy, with no charges.

Thermal expansion and heat capacity of polymorph S3, from harmonic phonons in PET-MAD
| At 300 K | Value | Error bar | The bar covers |
| --- | --- | --- | --- |
| Volume expansion, first order (10⁻⁶/K) | 69.3 | ±0.1 | supercell, mesh and strain |
| Grüneisen parameter, αBV/Cv | 1.00 | ±0.01 | supercell, mesh and strain |
| Cp (J/(K mol of atoms)) | 25.47 | ±0.11 | supercell, mesh and strain; the expansion's bar |
| Vibrational entropy (J/(K mol of atoms)) | 49.86 | ±0.01 | supercell, mesh and strain |
| Static bulk modulus (GPa) | 15.3 | ±0.1 | supercell, mesh and strain |
| Cp (J/(g K)) | 0.170 | ±0.001 | supercell, mesh and strain; the expansion's bar |
| Debye temperature of the hot limit, from the mean square frequency (K) | 212 | not calculated | nothing |

Linear expansion of S3 at 300 K, to first order (10⁻⁶/K)
| Run | Along a | Along b | Along c | Least principal value | Middle | Greatest |
| --- | --- | --- | --- | --- | --- | --- |
| Main | 21.1 | 11.8 | 53.2 | −22.3 | 21.1 | 70.5 |
| Repeated with other settings | 20.8 | 60.2 | 16.3 | −50.6 | 20.8 | 99.0 |

Against temperature
| T (K) | Volume expansion, first order (10⁻⁶/K) | Volume expansion, quasi-harmonic over volume (10⁻⁶/K) | Cp, first order (J/(g K)) | Bulk modulus, quasi-harmonic over volume (GPa) |
| --- | --- | --- | --- | --- |
| 100 | 60.8 | none | 0.140 | none |
| 200 | 67.7 | none | 0.162 | none |
| 300 | 69.3 | none | 0.170 | none |
| 400 | 69.8 | none | 0.174 | none |

Sources of the error bar on the first-order volume expansion of S3, added in quadrature
| Source | Arithmetic | Change (10⁻⁶/K) |
| --- | --- | --- |
| supercell, mesh and strain | 69.23 − 69.26 | −0.03 |

Limits and warnings
No bar covers anharmonicity beyond the quasi-harmonic level or the functional's error.
The two runs' linear values differ by over half of their range, so the anisotropy isn't resolved.
For S3 the route over volume gave too little to compare with, so the expansion's bar lacks the two theories' difference, which may be its largest part.
For Fr in S3 47% of the rms force isn't harmonic at 600 K, so that element's motion is rough from there.
Values above room temperature assume that the phase survives. The electrons' heat capacity is left out.

Potential
The potential here is PET-MAD (pet-mad-s v1.6.0), an open one that learned r²SCAN and covers these elements. It has no spin–orbit coupling, and no bar covers that. Fr is given a mass of 223.02, and the heat and damage of radioactive decay are left out.

Wall time and hardware
The relaxation and the phonons at rest, under strain and at each volume, with their tests, in PET-MAD, for S3 (16 atoms in the cell): 383 s on 60 CPU cores, of which the potential used 32.
